# Core levels in the ground state: ThMn3Re2, polymorph F1

ThMn3Re2 is treated as an alloy, with no charges.

A core electron's binding energy has two parts: the depth of its level in the ground state, and the energy that the other electrons gain as they screen the hole. Only the first is calculated here. The second differs between sites and between crystals, by as much or more, so these aren't the shifts that a spectrum would show. The levels are from r²SCAN, at a cutoff of 500 eV, on the structure that r²SCAN+rVV10 relaxed, and are repeated in LAK, a meta-GGA of another design, for an error bar.

No hole is made. The ground state of this crystal's supercell of 72 atoms didn't settle.

Ordering of polymorph F1: F1-1, C2/m, 36 atoms, standing for orderings with 100% of the polymorph's weight at 300 K.

Spins in F1-1 are collinear and opposed, the lowest order found in this cell; in Mn2Re are collinear and opposed, as relaxed, which need not be the lowest order, though one or more runs here ended with 0.1 μB in the cell, where the relaxation had 2.4. The atoms of F1-1 stay where they were relaxed in another spin order, and ± leaves out relaxing them again. No phase here has a Hubbard U.

They made up the lowest mixture of competing phases at 0 K in the learned potential of the structure search. DFT may favour another mixture, so a sample that split could hold other phases, with other spectra.

## ThMn3Re2, polymorph F1, ordering F1-1

Within 0.02 Å its space group is C2/m, and its cell of 36 atoms has these vectors in Å, which fix x, y and z: a₁ = (0.0000, 4.6879, 0.0000); a₂ = (-2.1066, 0.0000, 7.9306); a₃ = (15.5399, -2.3440, 0.0000). Each atom's number in VASP's tables for this cell (a supercell has its own), its site and its fractional coordinates are:

```
  1 Mn1   0.36162 0.52478 0.72324
  2 Mn1   0.63838 0.47522 0.27676
  3 Mn2   0.81978 0.97924 0.13299
  4 Mn3   0.56320 0.23352 0.12640
  5 Mn4   0.00000 0.50000 0.00000
  6 Mn2   0.31322 0.97924 0.13299
  7 Mn5   0.86525 0.38167 0.73049
  8 Mn6   0.68355 0.52319 0.87510
  9 Mn7   0.93575 0.26836 0.87149
 10 Mn6   0.19155 0.52319 0.87510
 11 Mn6   0.31645 0.47681 0.12490
 12 Mn7   0.06425 0.73164 0.12851
 13 Mn8   0.50000 0.00000 0.00000
 14 Mn6   0.80845 0.47681 0.12490
 15 Mn5   0.13475 0.61833 0.26951
 16 Mn2   0.18022 0.02076 0.86700
 17 Mn3   0.43680 0.76648 0.87360
 18 Mn2   0.68678 0.02076 0.86700
 19 Re1   0.39478 0.24619 0.78955
 20 Re2   0.48519 0.31493 0.97038
 21 Re3   0.63909 0.15628 0.27818
 22 Re4   0.72265 0.21964 0.44530
 23 Re2   0.51481 0.68507 0.02962
 24 Re5   0.10559 0.27277 0.21117
 25 Re4   0.27735 0.78036 0.55470
 26 Re5   0.89441 0.72723 0.78882
 27 Re6   0.98554 0.82227 0.97107
 28 Re3   0.36091 0.84373 0.72182
 29 Re6   0.01446 0.17773 0.02893
 30 Re1   0.60522 0.75381 0.21045
 31 Th1   0.28248 0.17619 0.56496
 32 Th2   0.20471 0.43472 0.40941
 33 Th2   0.79529 0.56529 0.59059
 34 Th3   0.16118 0.98288 0.32236
 35 Th1   0.71752 0.82381 0.43504
 36 Th3   0.83882 0.01712 0.67764
```

| Site | Atoms in the cell | Neighbours (within 1.2 times either atom's nearest, as they are or scaled by covalent radii, with no atom but hydrogen between; a cation among anions lists only those) |
| --- | --- | --- |
| Mn1 | 2 | 4 Re at 2.62–2.90 Å; 5 Mn at 2.63–2.65 Å; 3 Th at 3.19–3.26 Å |
| Mn2 | 4 | 5 Mn at 2.31–2.43 Å; 6 Re at 2.63–2.82 Å; 1 Th at 3.15 Å |
| Mn3 | 2 | 6 Mn at 2.31–2.65 Å; 6 Re at 2.59–2.76 Å |
| Mn4 | 1 | 6 Mn at 2.33–2.38 Å; 6 Re at 2.77–2.79 Å |
| Mn5 | 2 | 5 Mn at 2.54–2.64 Å; 3 Re at 2.75–2.85 Å; 2 Th at 2.89–2.95 Å; 2 Th at 3.57 Å |
| Mn6 | 4 | 7 Mn at 2.31–2.63 Å; 5 Re at 2.59–2.79 Å |
| Mn7 | 2 | 6 Mn at 2.32–2.59 Å; 5 Re at 2.65–2.77 Å; 1 Th at 3.18 Å |
| Mn8 | 1 | 6 Mn at 2.37–2.43 Å; 6 Re at 2.74 Å |
| Re1 | 2 | 9 Mn at 2.59–2.85 Å; 1 Re at 2.72 Å; 1 Re at 3.20 Å; 3 Th at 3.22–3.39 Å |
| Re2 | 2 | 12 Mn at 2.68–2.80 Å; 4 Re at 2.72–2.94 Å |
| Re3 | 2 | 3 Re at 2.51–2.83 Å; 4 Mn at 2.59–2.63 Å; 2 Th at 2.91 Å; 1 Re at 3.20 Å; 2 Th at 3.53 Å |
| Re4 | 2 | 1 Re at 2.51 Å; 8 Th at 3.07–3.32 Å |
| Re5 | 2 | 9 Mn at 2.67–2.90 Å; 3 Re at 2.74–2.83 Å; 2 Th at 3.03–3.28 Å |
| Re6 | 2 | 12 Mn at 2.73–2.82 Å; 4 Re at 2.74–2.85 Å |
| Th1 | 2 | 4 Re at 3.07–3.39 Å; 3 Mn at 3.26–3.57 Å; 8 Th at 3.38–3.90 Å |
| Th2 | 2 | 3 Mn at 2.95–3.19 Å; 4 Re at 3.03–3.14 Å; 2 Re at 3.53 Å; 6 Th at 3.60–3.90 Å |
| Th3 | 2 | 4 Mn at 2.89–3.18 Å; 7 Re at 2.91–3.32 Å; 4 Th at 3.38–3.70 Å |

The ground state in r²SCAN, on a 7×4×3 mesh, where the Fermi level is at 10.1920 eV. Its core levels, by atom, are:

```
       N       E                     dE             d eps       ncg     rms          rms(c)
DAV:  38    -0.138325628375E+04   -0.11636E-05   -0.41656E-05 39888   0.603E-02
   1 F= -.13832563E+04 E0= -.13831769E+04  d E =-.158829E+00  mag=    -0.0273

the core state eigenenergies are
   1-  1s  -6464.8966  2s   -743.8383  2p   -630.9591
   2-  1s  -6464.8966  2s   -743.8383  2p   -630.9591
   3-  1s  -6464.7669  2s   -743.8591  2p   -630.9705
   4-  1s  -6464.8524  2s   -743.9840  2p   -631.0918
   5-  1s  -6465.0749  2s   -744.2350  2p   -631.3411
   6-  1s  -6464.7669  2s   -743.8591  2p   -630.9705
   7-  1s  -6464.9821  2s   -743.9532  2p   -631.0724
   8-  1s  -6464.7152  2s   -743.8383  2p   -630.9474
   9-  1s  -6464.8751  2s   -743.9927  2p   -631.1015
  10-  1s  -6464.7152  2s   -743.8383  2p   -630.9473
  11-  1s  -6464.7152  2s   -743.8383  2p   -630.9474
  12-  1s  -6464.8751  2s   -743.9927  2p   -631.1015
  13-  1s  -6465.0156  2s   -744.1556  2p   -631.2625
  14-  1s  -6464.7152  2s   -743.8383  2p   -630.9473
  15-  1s  -6464.9821  2s   -743.9532  2p   -631.0724
  16-  1s  -6464.7669  2s   -743.8591  2p   -630.9705
  17-  1s  -6464.8524  2s   -743.9840  2p   -631.0918
  18-  1s  -6464.7669  2s   -743.8591  2p   -630.9705
  19-  1s -71818.4628  2s -12480.1469  2p -10897.6311  3s  -2896.5071  3p  -2428.4235
       3d  -1899.2505  4s   -603.7753  4p   -449.3026  4d   -255.0701  4f    -38.6917
  20-  1s -71818.7662  2s -12480.4649  2p -10897.9487  3s  -2896.8240  3p  -2428.7404
       3d  -1899.5685  4s   -604.0918  4p   -449.6195  4d   -255.3879  4f    -39.0083
  21-  1s -71818.3991  2s -12480.0849  2p -10897.5684  3s  -2896.4594  3p  -2428.3759
       3d  -1899.2005  4s   -603.7547  4p   -449.2848  4d   -255.0550  4f    -38.6859
  22-  1s -71817.9476  2s -12479.5910  2p -10897.0767  3s  -2895.9468  3p  -2427.8632
       3d  -1898.6881  4s   -603.2097  4p   -448.7355  4d   -254.5000  4f    -38.1219
  23-  1s -71818.7662  2s -12480.4649  2p -10897.9487  3s  -2896.8240  3p  -2428.7404
       3d  -1899.5685  4s   -604.0918  4p   -449.6195  4d   -255.3879  4f    -39.0083
  24-  1s -71818.5744  2s -12480.2690  2p -10897.7527  3s  -2896.6335  3p  -2428.5500
       3d  -1899.3769  4s   -603.9098  4p   -449.4382  4d   -255.2071  4f    -38.8310
  25-  1s -71817.9476  2s -12479.5910  2p -10897.0767  3s  -2895.9468  3p  -2427.8632
       3d  -1898.6881  4s   -603.2097  4p   -448.7355  4d   -254.5000  4f    -38.1219
  26-  1s -71818.5744  2s -12480.2690  2p -10897.7527  3s  -2896.6335  3p  -2428.5500
       3d  -1899.3769  4s   -603.9098  4p   -449.4382  4d   -255.2071  4f    -38.8310
  27-  1s -71818.7931  2s -12480.4908  2p -10897.9748  3s  -2896.8470  3p  -2428.7634
       3d  -1899.5919  4s   -604.1096  4p   -449.6368  4d   -255.4047  4f    -39.0236
  28-  1s -71818.3991  2s -12480.0849  2p -10897.5684  3s  -2896.4594  3p  -2428.3759
       3d  -1899.2005  4s   -603.7547  4p   -449.2848  4d   -255.0550  4f    -38.6859
  29-  1s -71818.7931  2s -12480.4908  2p -10897.9748  3s  -2896.8470  3p  -2428.7634
       3d  -1899.5919  4s   -604.1096  4p   -449.6368  4d   -255.4047  4f    -39.0236
  30-  1s -71818.4628  2s -12480.1469  2p -10897.6311  3s  -2896.5071  3p  -2428.4235
       3d  -1899.2505  4s   -603.7753  4p   -449.3026  4d   -255.0701  4f    -38.6917
  31-  1s-110236.5484  2s -20479.0224  2p -17138.5500  3s  -5145.7108  3p  -4211.2044
       3d  -3377.2441  4s  -1296.8419  4p   -990.0756  4d   -672.5205  4f   -333.0516
       5s   -277.3654  5p   -183.5351  5d    -81.8190
  32-  1s-110236.2090  2s -20478.6850  2p -17138.2126  3s  -5145.3771  3p  -4210.8711
       3d  -3376.9100  4s  -1296.5216  4p   -989.7571  4d   -672.2029  4f   -332.7336
       5s   -277.0690  5p   -183.2459  5d    -81.5436
  33-  1s-110236.2090  2s -20478.6850  2p -17138.2126  3s  -5145.3771  3p  -4210.8711
       3d  -3376.9100  4s  -1296.5216  4p   -989.7571  4d   -672.2029  4f   -332.7336
       5s   -277.0690  5p   -183.2459  5d    -81.5436
  34-  1s-110235.8438  2s -20478.3154  2p -17137.8430  3s  -5145.0125  3p  -4210.5070
       3d  -3376.5442  4s  -1296.1763  4p   -989.4141  4d   -671.8610  4f   -332.3912
       5s   -276.7573  5p   -182.9441  5d    -81.2585
  35-  1s-110236.5484  2s -20479.0224  2p -17138.5500  3s  -5145.7108  3p  -4211.2044
       3d  -3377.2441  4s  -1296.8419  4p   -990.0756  4d   -672.5205  4f   -333.0516
       5s   -277.3654  5p   -183.5351  5d    -81.8190
  36-  1s-110235.8438  2s -20478.3154  2p -17137.8430  3s  -5145.0125  3p  -4210.5070
       3d  -3376.5442  4s  -1296.1763  4p   -989.4141  4d   -671.8610  4f   -332.3912
       5s   -276.7573  5p   -182.9441  5d    -81.2585
```

A level's depth is the Fermi level less its own energy:

| Site | Shell | Depth in r²SCAN (eV) | Depth in LAK (eV) |
| --- | --- | --- | --- |
| Mn1 | 2p | 641.151 | none |
| Mn2 | 2p | 641.162 | none |
| Mn3 | 2p | 641.284 | none |
| Mn4 | 2p | 641.533 | none |
| Mn5 | 2p | 641.264 | none |
| Mn6 | 2p | 641.139 | none |
| Mn7 | 2p | 641.293 | none |
| Mn8 | 2p | 641.454 | none |
| Re1 | 4f | 48.884 | none |
| Re2 | 4f | 49.200 | none |
| Re3 | 4f | 48.878 | none |
| Re4 | 4f | 48.314 | none |
| Re5 | 4f | 49.023 | none |
| Re6 | 4f | 49.216 | none |
| Th1 | 4f | 343.244 | none |
| Th2 | 4f | 342.926 | none |
| Th3 | 4f | 342.583 | none |

## Mn2Re, a competing phase

Within 0.02 Å its space group is P63/mmc, and its cell of 12 atoms has these vectors in Å, which fix x, y and z: a₁ = (4.6630, 0.0000, 0.0000); a₂ = (-2.3315, 4.0383, 0.0000); a₃ = (0.0000, 0.0000, 7.6640). Each atom's number in VASP's tables for this cell (a supercell has its own), its site and its fractional coordinates are:

```
  1 Mn1   0.00000 0.00000 0.50000
  2 Mn2   0.17439 0.34878 0.75000
  3 Mn2   0.17439 0.82561 0.75000
  4 Mn2   0.65122 0.82561 0.75000
  5 Mn1   0.00000 0.00000 0.00000
  6 Mn2   0.34878 0.17439 0.25000
  7 Mn2   0.82561 0.17439 0.25000
  8 Mn2   0.82561 0.65122 0.25000
  9 Re1   0.66667 0.33333 0.56941
 10 Re1   0.66667 0.33333 0.93059
 11 Re1   0.33333 0.66667 0.06941
 12 Re1   0.33333 0.66667 0.43059
```

| Site | Atoms in the cell | Neighbours (within 1.2 times either atom's nearest, as they are or scaled by covalent radii, with no atom but hydrogen between; a cation among anions lists only those) |
| --- | --- | --- |
| Mn1 | 2 | 6 Mn at 2.38 Å; 6 Re at 2.74 Å |
| Mn2 | 6 | 6 Mn at 2.22–2.44 Å; 6 Re at 2.71–2.76 Å |
| Re1 | 4 | 12 Mn at 2.71–2.76 Å; 4 Re at 2.77–2.89 Å |

The ground state in r²SCAN, on a 8×8×5 mesh, where the Fermi level is at 11.7832 eV. Its core levels, by atom, are:

```
       N       E                     dE             d eps       ncg     rms          rms(c)
DAV:  32    -0.346930977033E+03   -0.83375E-07   -0.94071E-06  9720   0.395E-02
   1 F= -.34693098E+03 E0= -.34690911E+03  d E =-.437280E-01  mag=     2.4555

the core state eigenenergies are
   1-  1s  -6463.2728  2s   -742.4220  2p   -629.5283
   2-  1s  -6463.2087  2s   -742.3577  2p   -629.4662
   3-  1s  -6463.2087  2s   -742.3577  2p   -629.4661
   4-  1s  -6463.2086  2s   -742.3577  2p   -629.4661
   5-  1s  -6463.2728  2s   -742.4220  2p   -629.5283
   6-  1s  -6463.2087  2s   -742.3577  2p   -629.4662
   7-  1s  -6463.2087  2s   -742.3577  2p   -629.4661
   8-  1s  -6463.2086  2s   -742.3577  2p   -629.4661
   9-  1s -71817.2319  2s -12478.9372  2p -10896.4210  3s  -2895.2938  3p  -2427.2102
       3d  -1898.0391  4s   -602.5576  4p   -448.0852  4d   -253.8537  4f    -37.4731
  10-  1s -71817.2319  2s -12478.9372  2p -10896.4210  3s  -2895.2938  3p  -2427.2102
       3d  -1898.0391  4s   -602.5576  4p   -448.0852  4d   -253.8537  4f    -37.4731
  11-  1s -71817.2319  2s -12478.9372  2p -10896.4210  3s  -2895.2938  3p  -2427.2102
       3d  -1898.0391  4s   -602.5576  4p   -448.0852  4d   -253.8537  4f    -37.4731
  12-  1s -71817.2319  2s -12478.9372  2p -10896.4210  3s  -2895.2938  3p  -2427.2102
       3d  -1898.0391  4s   -602.5576  4p   -448.0852  4d   -253.8537  4f    -37.4731
```

The ground state in LAK, on a 8×8×5 mesh, where the Fermi level is at 12.2049 eV. Its core levels, by atom, are:

```
       N       E                     dE             d eps       ncg     rms          rms(c)
DAV:  44     0.184380226810E+03   -0.12917E-05   -0.70335E-06  9088   0.308E-02
   1 F= 0.18438023E+03 E0= 0.18439452E+03  d E =-.285773E-01  mag=     0.1082

the core state eigenenergies are
   1-  1s  -6473.1531  2s   -747.0719  2p   -634.7471
   2-  1s  -6473.2121  2s   -747.1395  2p   -634.8138
   3-  1s  -6473.2121  2s   -747.1395  2p   -634.8137
   4-  1s  -6473.2121  2s   -747.1394  2p   -634.8137
   5-  1s  -6473.1531  2s   -747.0719  2p   -634.7471
   6-  1s  -6473.2121  2s   -747.1395  2p   -634.8138
   7-  1s  -6473.2121  2s   -747.1395  2p   -634.8137
   8-  1s  -6473.2121  2s   -747.1394  2p   -634.8137
   9-  1s -71850.9754  2s -12499.6700  2p -10919.1293  3s  -2904.5058  3p  -2436.9330
       3d  -1909.0652  4s   -606.9936  4p   -452.4816  4d   -258.2206  4f    -40.9358
  10-  1s -71850.9754  2s -12499.6700  2p -10919.1293  3s  -2904.5058  3p  -2436.9330
       3d  -1909.0652  4s   -606.9936  4p   -452.4816  4d   -258.2206  4f    -40.9358
  11-  1s -71850.9754  2s -12499.6700  2p -10919.1293  3s  -2904.5058  3p  -2436.9330
       3d  -1909.0652  4s   -606.9936  4p   -452.4816  4d   -258.2206  4f    -40.9358
  12-  1s -71850.9754  2s -12499.6700  2p -10919.1293  3s  -2904.5058  3p  -2436.9330
       3d  -1909.0652  4s   -606.9936  4p   -452.4816  4d   -258.2206  4f    -40.9358
```

A level's depth is the Fermi level less its own energy:

| Site | Shell | Depth in r²SCAN (eV) | Depth in LAK (eV) |
| --- | --- | --- | --- |
| Mn1 | 2p | 641.311 | 646.952 |
| Mn2 | 2p | 641.249 | 647.019 |
| Re1 | 4f | 49.256 | 53.141 |

## Shifts

A shift is a site's depth less the mean of that element's depths in the reference, weighted by atoms.

| Line | Phase | Site | Atoms | Reference | That shell's level, without the hole (eV) |
| --- | --- | --- | --- | --- | --- |
| Mn 2p | F1-1 | Mn1 | 2 | Mn2Re | -0.11 |
| Mn 2p | F1-1 | Mn2 | 4 | Mn2Re | -0.10 |
| Mn 2p | F1-1 | Mn3 | 2 | Mn2Re | +0.02 |
| Mn 2p | F1-1 | Mn4 | 1 | Mn2Re | +0.27 |
| Mn 2p | F1-1 | Mn5 | 2 | Mn2Re | +0.00 |
| Mn 2p | F1-1 | Mn6 | 4 | Mn2Re | -0.13 |
| Mn 2p | F1-1 | Mn7 | 2 | Mn2Re | +0.03 |
| Mn 2p | F1-1 | Mn8 | 1 | Mn2Re | +0.19 |
| Mn 2p | Mn2Re | Mn1 | 2 | Mn2Re | +0.05 ± 0.10 |
| Mn 2p | Mn2Re | Mn2 | 6 | Mn2Re | -0.02 ± 0.03 |
| Re 4f | F1-1 | Re1 | 2 | Mn2Re | -0.37 |
| Re 4f | F1-1 | Re2 | 2 | Mn2Re | -0.06 |
| Re 4f | F1-1 | Re3 | 2 | Mn2Re | -0.38 |
| Re 4f | F1-1 | Re4 | 2 | Mn2Re | -0.94 |
| Re 4f | F1-1 | Re5 | 2 | Mn2Re | -0.23 |
| Re 4f | F1-1 | Re6 | 2 | Mn2Re | -0.04 |
| Re 4f | Mn2Re | Re1 | 4 | Mn2Re | the reference |

## Wall times

Each is the whole time from the start to the converged result. Like runs can differ several times over from one machine to another.

```
VASP, r²SCAN, core levels, ThMn3Re2 (F1-1), 36 atoms, 500 eV, 7×4×3 k-points: 170.8 min on 16 virtual CPU cores (AMD EPYC)
VASP, r²SCAN, core levels, Mn2Re, 12 atoms, 500 eV, 8×8×5 k-points: 7.9 min on 16 virtual CPU cores (AMD EPYC)
VASP, LAK, core levels, Mn2Re, 12 atoms, 500 eV, 8×8×5 k-points: 9.7 min on 16 virtual CPU cores (AMD EPYC)
```
